# Powder patterns and thermal motion: LiLaYGe3Se9Cl, polymorph S14

DFT here is VASP in r²SCAN+rVV10.

The nominal charges in LiLaYGe3Se9Cl are Li +1, La +3, Y +3, Ge +4, Se -2 and Cl -1.

Conventional cell of polymorph S14 at 300 K, from DFT's static cell and the learned potential's expansion by zero-point and thermal motion together
| Space group | a (Å) | b | c | α (°) | β | γ |
| --- | --- | --- | --- | --- | --- | --- |
| P1 | 12.212 | 12.152 | 15.434 | 89.8 | 89.4 | 61.5 |

Its highest X-ray peaks from 2θ = 3.1° to 70°, simulated for a wavelength of 1.5406 Å and lines 0.12° wide, each given by the reflection that adds the most at its top, and how far the learned potential's own cell would shift that
| h k l | d (Å) | 2θ (°) | Peak's height (highest = 100) | Shift in 2θ (°) |
| --- | --- | --- | --- | --- |
| 1 0 0 | 10.727 | 8.24 | 100 | 0.03 |
| 1 1 0 | 10.471 | 8.44 | 57 | 0.06 |
| 3 4 0 | 2.905 | 30.75 | 11 | 0.18 |
| 1 3 4 | 2.777 | 32.21 | 12 | 0.29 |
| 0 3 4 | 2.613 | 34.30 | 14 | 0.26 |
| 0 0 8 | 1.929 | 47.07 | 12 | 0.66 |

Mean square displacements in S14 at 300 K, in the learned potential (Å²)
| Li | Cl | Ge | Se | Y | La |
| --- | --- | --- | --- | --- | --- |
| 0.0629 | 0.0499 | 0.0122 | 0.0156 | 0.0144 | 0.0149 |

Limits and warnings
Texture, absorption, anomalous scattering and diffuse scattering are left out.
For Li in S14 41% of the rms force isn't harmonic at 300 K, so that element's motion is rough from there.
No separate long-range electric term is added to the phonons, so the splitting of longitudinal from transverse optical modes is missing at Γ and rough near it.
